# Thermal conductivity of the lattice: Cs8Sr2Mn2HgPb3Br24, polymorph S754

The nominal charges in Cs8Sr2Mn2HgPb3Br24 are Cs +1, Sr +2, Mn +2, Hg +2, Pb +2 and Br -1.

Thermal conductivity of the lattice of polymorph S754, from three-phonon and isotope scattering in the learned potential (phono3py, relaxation times, with the terms between branches)
| T (K) | Mean over directions (W/(m K)) | Share from coherence between branches |
| --- | --- | --- |
| 100 | 0.295 | 79% |
| 200 | 0.289 | 88% |
| 300 | 0.273 | 91% |
| 600 | 0.234 | 95% |
| 900 | 0.206 | 96% |

At 300 K, in W/(m K)
| Mean | Error bar | Along a | Along b | Along c | Mean with 30 nm grains |
| --- | --- | --- | --- | --- | --- |
| 0.273 | ±0.005 | 0.281 | 0.288 | 0.260 | 0.273 |

Sources of the error bar of S754, added in quadrature
| Source | Arithmetic | Change (W/(m K)) |
| --- | --- | --- |
| Mesh, carried on to an endless one | (0.273 − 0.271)/(∛(125/48) − 1) | 0.005 |
| Range of the constants | 0.272 − 0.271 | 0.001 |

Diffusivity κ/C and effusivity √(κC) of S754, from the mean conductivity and the harmonic heat capacity
| T (K) | κ (W/(m K)) | C (MJ/(m³ K)) | Diffusivity (mm²/s) | Effusivity (W √s/(m² K)) |
| --- | --- | --- | --- | --- |
| 100 | 0.295 | 1.00 | 0.294 | 540 |
| 300 | 0.273 | 1.12 | 0.244 | 550 |
| 600 | 0.234 | 1.13 | 0.206 | 520 |

The modes of S754 at 300 K, with medians weighted by the heat carried as particles
| Median frequency (THz) | Speed (km/s) | Lifetime (ps) | Mean free path (nm) |
| --- | --- | --- | --- |
| 3.0 | 0.68 | 0.44 | 0.30 |

Anharmonicity of S754
| T (K) | Width ÷ frequency, capped at 100%, mean by heat capacity | Heat capacity in overdamped modes | Anharmonic share of the rms force |
| --- | --- | --- | --- |
| 100 | 9.3% | 0.0% | 27% |
| 300 | 25.2% | 2.6% | 52% |
| 600 | 44.7% | 9.8% | 73% |

Limits and warnings
The bar is the mean's alone, and covers the mesh and the range of the third-order constants, but those constants weren't tested against DFT for S754. It doesn't cover the harmonic supercell's size, four-phonon scattering, the shift of frequencies with temperature or defects, which may matter more.
In S754 the modes' widths at 300 K average 25% of their frequencies, counting none as over 100%, and modes wider than their frequency hold 2.6% of the heat capacity. The theory takes the widths to be small, so the value is far rougher than its bar.
For these phonons DFT's structure of S754 was relaxed afresh in the learned potential, which changed it by −2.4% in volume and up to 1.49 Å in an atom's place. The phonons are those of the result, which can differ from the search's structure too.
In the learned potential S754 doesn't keep DFT's structure (Cm). Relaxed and then shaken, it falls by a further 8.0 meV per atom to a distorted one (P1), and its phonons are those of that structure.
With the force constants interpolated between the supercell's own wave vectors, S754 has imaginary modes down to 0.24i THz, which are left out of any sum that meets them. At q = (3/4, 0, −1/4) in the conventional cell's reciprocal axes, interpolation gives 0.24i THz, and a supercell that holds that wave vector gives 0.34 THz. So that mode is an artefact of the interpolation.
The potential has no spins, so magnetic order, its heat capacity and its coupling to the lattice are left out.
In S754 52% of the rms force at 300 K isn't harmonic, so its values at that temperature and above are rough.
No separate long-range electric term is added to the phonons, so the splitting of longitudinal from transverse optical modes is missing at Γ and rough near it.
The values are for a perfect crystal, and assume that the phase survives at each temperature.

Wall time and hardware
The test of anharmonicity, the third-order constants and phono3py's three runs, in the learned potential, for S754 (40 atoms in the cell): 1,127 s on one H100 and 20 CPU cores, both shared with up to five other calculations.


The terms between branches here have Lorentzian lines, which overstate the pairs of modes that lie far apart in frequency. A rough
  test took the modes as damped oscillators instead, with 16 wave vectors, a small supercell and the widths found before. At 300 K
  it lowers the mean conductivity of S754 by 10%, or 11% in the worst direction. So the values with Lorentzians are probably too
  high by about that much, which their bars don't cover.

These values are the first run's, whose Lorentzian lines overstate the terms between branches. Those of the later run, with no
  mesh and with damped oscillators, replace them.

Further known sources of error: the Lorentzian lines, which overstate the terms between branches.